# A search under pressure: K3AgSe2O6

DFT here is VASP in r²SCAN+rVV10.

S4 at 5 GPa, as DFT relaxed it:
C2/c; a 6.708, b 7.452, c 14.598, α 90.0, β 98.8, γ 90.0
K 4e 0.500 0.867 0.250
K 8f 0.341 0.877 0.904
Ag 4e 0.500 0.600 0.750
Se 8f 0.837 0.873 0.913
O 8f 0.724 0.147 0.299
O 8f 0.511 0.553 0.600
O 8f 0.497 0.800 0.076
K has 6 O at 2.59–2.94 Å; Ag has 4 O at 2.23–2.45 Å; Se has 3 O at 1.69–1.72 Å.

VASP's OSZICAR for S4 at 5 GPa, and the stress from its OUTCAR, to which the script adds a correction for the finite basis (the Pulay stress):
       N       E                     dE             d eps       ncg     rms          rms(c)
DAV:   1    -0.244629513672E+03   -0.24463E+03   -0.39090E+00  6008   0.141E+01    0.237E+00
DAV:   2    -0.244636178028E+03   -0.66644E-02   -0.31799E-01  7808   0.391E+00    0.121E+00
DAV:   3    -0.244634963827E+03    0.12142E-02   -0.27996E-02  7104   0.990E-01    0.658E-01
DAV:   4    -0.244634767272E+03    0.19655E-03   -0.60482E-03  8064   0.594E-01    0.201E-01
DAV:   5    -0.244634712169E+03    0.55103E-04   -0.10088E-03  7320   0.304E-01    0.119E-01
DAV:   6    -0.244634773273E+03   -0.61104E-04   -0.43815E-04  7696   0.106E-01    0.874E-02
DAV:   7    -0.244634755834E+03    0.17439E-04   -0.93987E-05  6360   0.105E-01    0.312E-02
DAV:   8    -0.244634764724E+03   -0.88902E-05   -0.24901E-05  4640   0.424E-02    0.628E-03
DAV:   9    -0.244634766478E+03   -0.17542E-05   -0.57285E-06  3328   0.189E-02
   1 F= -.24463477E+03 E0= -.24463477E+03  d E =-.212153E-12
  in kB      47.80957    47.69257    47.92469     0.00000     0.00000     0.09241
  external pressure =       47.81 kB  Pullay stress =        0.00 kB

S21 at 5 GPa, as DFT relaxed it:
Pc; a 5.133, b 6.758, c 11.398, α 90.0, β 114.3, γ 90.0
K 2a 0.436 0.203 0.244
K 2a 0.562 0.680 0.256
K 2a 0.171 0.893 0.410
Ag 2a 0.825 0.399 0.085
Se 2a 0.158 0.601 0.923
Se 2a 0.838 0.083 0.580
O 2a 0.332 0.445 0.049
O 2a 0.693 0.945 0.443
O 2a 0.184 0.899 0.104
O 2a 0.826 0.405 0.422
O 2a 0.112 0.455 0.793
O 2a 0.864 0.907 0.693
K has 6 or 7 O at 2.50–3.03 Å; Ag has 4 O at 2.28–2.43 Å; Se has 3 O at 1.69–1.72 Å.

VASP's OSZICAR for S21 at 5 GPa, and the stress from its OUTCAR, to which the script adds a correction for the finite basis (the Pulay stress):
       N       E                     dE             d eps       ncg     rms          rms(c)
DAV:   1    -0.244564607640E+03   -0.24456E+03   -0.38565E+00  8008   0.137E+01    0.240E+00
DAV:   2    -0.244569394096E+03   -0.47865E-02   -0.35025E-01  9824   0.428E+00    0.119E+00
DAV:   3    -0.244566650570E+03    0.27435E-02   -0.31363E-02 10312   0.127E+00    0.669E-01
DAV:   4    -0.244566048523E+03    0.60205E-03   -0.54650E-03 10592   0.513E-01    0.204E-01
DAV:   5    -0.244566092946E+03   -0.44423E-04   -0.14115E-03  9560   0.249E-01    0.123E-01
DAV:   6    -0.244566129243E+03   -0.36297E-04   -0.28720E-04  9864   0.122E-01    0.774E-02
DAV:   7    -0.244566124533E+03    0.47100E-05   -0.56317E-05  8072   0.804E-02
   1 F= -.24456612E+03 E0= -.24456612E+03  d E =-.172282E-54
  in kB      48.01408    48.09715    48.01292     0.00000     0.00000     0.06386
  external pressure =       48.04 kB  Pullay stress =        0.00 kB

S3 at 5 GPa, as DFT relaxed it:
C2/c; a 7.448, b 6.787, c 14.789, α 90.0, β 104.0, γ 90.0
K 4e 0.500 0.094 0.750
K 8f 0.834 0.631 0.406
Ag 4e 0.000 0.914 0.250
Se 8f 0.329 0.629 0.409
O 8f 0.753 0.812 0.794
O 8f 0.992 0.977 0.099
O 8f 0.663 0.031 0.924
K has 6 O at 2.56–2.89 Å; Ag has 4 O at 2.26–2.40 Å; Se has 3 O at 1.69–1.72 Å.

VASP's OSZICAR for S3 at 5 GPa, and the stress from its OUTCAR, to which the script adds a correction for the finite basis (the Pulay stress):
       N       E                     dE             d eps       ncg     rms          rms(c)
DAV:   1    -0.244632192822E+03   -0.24463E+03   -0.39261E+00  8608   0.142E+01    0.238E+00
DAV:   2    -0.244639823948E+03   -0.76311E-02   -0.31473E-01 11152   0.379E+00    0.121E+00
DAV:   3    -0.244638387187E+03    0.14368E-02   -0.28015E-02 10224   0.100E+00    0.647E-01
DAV:   4    -0.244638187328E+03    0.19986E-03   -0.58164E-03 11528   0.565E-01    0.201E-01
DAV:   5    -0.244638153796E+03    0.33532E-04   -0.98585E-04 10488   0.296E-01    0.119E-01
DAV:   6    -0.244638210734E+03   -0.56938E-04   -0.39103E-04 10784   0.981E-02    0.849E-02
DAV:   7    -0.244638196529E+03    0.14204E-04   -0.94314E-05  8864   0.104E-01    0.281E-02
DAV:   8    -0.244638204785E+03   -0.82559E-05   -0.24225E-05  6400   0.429E-02    0.534E-03
DAV:   9    -0.244638206275E+03   -0.14898E-05   -0.59045E-06  4728   0.186E-02
   1 F= -.24463821E+03 E0= -.24463821E+03  d E =-.189380E-13
  in kB      47.65901    47.65360    47.77788    -0.00000     0.00000     0.02340
  external pressure =       47.70 kB  Pullay stress =        0.00 kB

Ag2Se at 5 GPa, as DFT relaxed it:
Pnma; a 12.973, b 4.124, c 4.061, α 90.0, β 90.0, γ 90.0
Ag 4c 0.582 0.250 0.086
Ag 4c 0.247 0.250 0.913
Se 4c 0.105 0.750 0.884
Ag has 11 or 12 neighbours at 2.71–3.05 Å; Se has 9 neighbours at 2.71–3.00 Å.

VASP's OSZICAR for Ag2Se at 5 GPa, and the stress from its OUTCAR, to which the script adds a correction for the finite basis (the Pulay stress):
       N       E                     dE             d eps       ncg     rms          rms(c)
DAV:   1    -0.207909672652E+03   -0.20791E+03   -0.39924E+00 14760   0.140E+01    0.255E+00
DAV:   2    -0.207819258002E+03    0.90415E-01   -0.44293E-01 15664   0.744E+00    0.124E+00
DAV:   3    -0.207818552817E+03    0.70518E-03   -0.45417E-02 15736   0.160E+00    0.556E-01
DAV:   4    -0.207817838655E+03    0.71416E-03   -0.70270E-03 16768   0.821E-01    0.128E-01
DAV:   5    -0.207817760145E+03    0.78510E-04   -0.98812E-04 17288   0.310E-01    0.417E-02
DAV:   6    -0.207817777241E+03   -0.17097E-04   -0.12942E-04 13352   0.661E-02    0.216E-02
DAV:   7    -0.207817785952E+03   -0.87107E-05   -0.14186E-05  9536   0.518E-02    0.927E-03
DAV:   8    -0.207817792905E+03   -0.69531E-05   -0.58772E-06  7072   0.222E-02    0.190E-03
DAV:   9    -0.207817792051E+03    0.85424E-06   -0.26654E-06  6456   0.195E-02
   1 F= -.20781779E+03 E0= -.20781561E+03  d E =-.435824E-02
  in kB      42.70820    42.26048    42.85583     0.00000    -0.00000     0.00000
  external pressure =       42.61 kB  Pullay stress =        0.00 kB

K2SeO4 at 5 GPa, as DFT relaxed it:
Pnma; a 7.368, b 5.608, c 9.944, α 90.0, β 90.0, γ 90.0
K 4c 0.017 0.250 0.302
K 4c 0.842 0.250 0.905
Se 4c 0.771 0.250 0.576
O 4c 0.993 0.250 0.587
O 4c 0.700 0.250 0.420
O 8d 0.312 0.988 0.350
K has 7 or 9 O at 2.57–3.02 Å; Se has 4 O at 1.64–1.65 Å.

VASP's OSZICAR for K2SeO4 at 5 GPa, and the stress from its OUTCAR, to which the script adds a correction for the finite basis (the Pulay stress):
       N       E                     dE             d eps       ncg     rms          rms(c)
DAV:   1    -0.258193138931E+03   -0.25819E+03   -0.38443E+00  4016   0.132E+01    0.254E+00
DAV:   2    -0.258079851937E+03    0.11329E+00   -0.54810E-01  5168   0.509E+00    0.146E+00
DAV:   3    -0.258080281732E+03   -0.42979E-03   -0.81122E-02  5000   0.115E+00    0.913E-01
DAV:   4    -0.258081220404E+03   -0.93867E-03   -0.59317E-03  5128   0.434E-01    0.321E-01
DAV:   5    -0.258081069621E+03    0.15078E-03   -0.26417E-03  4680   0.204E-01    0.207E-01
DAV:   6    -0.258081183130E+03   -0.11351E-03   -0.64115E-04  5304   0.118E-01    0.105E-01
DAV:   7    -0.258081121430E+03    0.61700E-04   -0.17639E-04  4488   0.807E-02    0.231E-02
DAV:   8    -0.258081121473E+03   -0.42664E-07   -0.30182E-05  3176   0.310E-02
   1 F= -.25808112E+03 E0= -.25808112E+03  d E =-.143141E-16
  in kB      48.60231    48.32799    48.46844     0.00000     0.00000     0.00000
  external pressure =       48.47 kB  Pullay stress =        0.00 kB
